# The removal of an element for S18: KRbNb3TlO9

Its self-consistent runs, the preliminary ones and those for corrections included. Energies and band edges depend on the cutoff and k-points, and different programs and functionals share no zero
| Program | Functional | Cutoff (eV) | Cell | Å³/atom | k-points | Energy (eV) | Pressure (GPa) | Largest force (eV/Å) |
| --- | --- | --- | --- | --- | --- | --- | --- | --- |
| VASP | r2scan+rvv10 (spin) | 500 | Rb2Tl2Nb6O18 | 14.639 | 9 | −466.54015 |  | 0.4034 |
| VASP | r2scan+rvv10 | 600 | Rb2Tl2Nb6O18 | 14.328 | 9 | −466.65624 | 0.048 | 0.0171 |
| VASP | r2scan+rvv10 (spin) | 500 | Rb2Tl2Nb6O18 | 14.298 | 9 | −464.72423 |  | 2.9283 |
| VASP | r2scan+rvv10 (spin) | 600 | Rb2Tl2Nb6O18 | 13.762 | 9 | −466.47430 | −0.012 | 0.0400 |
| VASP | r2scan+rvv10 (spin) | 600 | Rb2Tl2Nb6O18 | 13.761 | 9 | −466.47431 | −0.006 | 0.0394 |
| VASP | r2scan+rvv10 (spin) | 600 | Rb2Tl2Nb6O18 | 13.763 | 20 | −466.48656 | −0.015 | 0.0129 |
| VASP | r2scan+rvv10 (spin) | 600 | Rb2Tl2Nb6O18 | 13.762 | 20 | −466.48653 | 0.006 | 0.0127 |
| VASP | r2scan+rvv10 | 600 | Rb2Tl2Nb6O18 | 14.328 | 20 | −466.65706 | 0.060 | 0.0185 |
| VASP | r2scan+rvv10 (spin) | 500 | Rb2Tl2Nb6O18 | 13.763 | 16 | −466.41852 |  | 0.0560 |
| VASP | r2scan+rvv10 | 500 | Rb2Tl2Nb6O18 | 13.763 | 16 | −466.41070 |  | 0.1034 |
| VASP | r2scan+rvv10 (spin) | 500 | Rb2Tl2Nb6O18 | 13.763 | 16 | −466.41291 |  | 0.0990 |
| VASP | r2scan+rvv10 (spin) | 500 | Rb2Tl2Nb6O18 | 13.763 | 16 | −466.41855 |  | 0.0565 |
| VASP | r2scan+rvv10 (spin) | 500 | Rb2Tl2Nb6O18 | 13.763 | 16 | −466.41074 |  | 0.1056 |
| VASP | r2scan+rvv10 (spin) | 500 | Rb2Tl2Nb6O18 | 13.763 | 16 | −466.41851 |  | 0.0558 |
| VASP | r2scan+rvv10 (spin) | 500 | Rb2Tl2Nb6O18 | 13.763 | 16 | −466.41851 |  | 0.0562 |
| VASP | r2scan+rvv10 | 600 | Rb2Tl2Nb6O18 | 13.763 | 41 | −466.47596 | −0.018 | 0.0288 |
| VASP | r2scan+rvv10 (spin) | 500 | Rb4Nb20O52 | 13.887 | 4 | −1103.24393 |  | 0.2230 |
| VASP | r2scan+rvv10 | 600 | Rb4Nb20O52 | 13.612 | 3 | −1103.62667 | −0.003 | 0.0208 |
| VASP | r2scan+rvv10 | 600 | Rb4Nb20O52 | 13.612 | 12 | −1103.63740 | −0.048 | 0.0165 |
| VASP | r2scan+rvv10 (spin) | 500 | Rb4Nb4O12 | 17.408 | 10 | −291.61429 |  | 0.1129 |
| VASP | r2scan+rvv10 | 600 | Rb4Nb4O12 | 17.088 | 7 | −291.67916 | 0.040 | 0.0196 |
| VASP | r2scan+rvv10 | 600 | Rb4Nb4O12 | 17.088 | 37 | −291.67972 | 0.059 | 0.0200 |
| VASP | r2scan+rvv10 (spin) | 500 | Nb12Tl12O40 | 14.038 | 3 | −1318.37058 |  | 0.2587 |
| VASP | r2scan+rvv10 | 600 | Nb12Tl12O40 | 13.897 | 3 | −1318.57550 | 0.055 | 0.0224 |
| VASP | r2scan+rvv10 | 600 | Nb12Tl12O40 | 13.897 | 13 | −1318.58545 | 0.054 | 0.0209 |
| VASP | r2scan+rvv10 | 600 | Nb12Tl12O40 | 13.897 | 6 | −1318.58553 | 0.064 | 0.0208 |
| VASP | r2scan+rvv10 (spin) | 500 | Nb2Tl2O8 | 12.784 | 14 | −228.29490 |  | 0.0893 |
| VASP | r2scan+rvv10 | 600 | Nb2Tl2O8 | 12.715 | 11 | −228.31462 | −0.022 | 0.0257 |
| VASP | r2scan+rvv10 | 600 | Nb2Tl2O8 | 12.715 | 48 | −228.31686 | −0.041 | 0.0279 |
| VASP | r2scan+rvv10 (spin) | 500 | Tl16O24 | 14.914 | 3 | −1013.53063 |  | 0.0730 |
| VASP | r2scan+rvv10 | 600 | Tl16O24 | 14.783 | 4 | −1013.46541 | 0.061 | 0.0037 |
| VASP | r2scan+rvv10 | 600 | Tl16O24 | 14.783 | 11 | −1013.44477 | 0.025 | 0.0058 |
| VASP | r2scan+rvv10 (spin) | 500 | Rb2Nb6O16 | 15.705 | 9 | −348.68998 |  | 0.0975 |
| VASP | r2scan+rvv10 | 600 | Rb2Nb6O16 | 15.491 | 6 | −348.76763 | −0.067 | 0.0120 |
| VASP | r2scan+rvv10 | 600 | Rb2Nb6O16 | 15.491 | 18 | −348.76937 | −0.064 | 0.0111 |
| VASP | r2scan+rvv10 (spin) | 500 | Nb8Tl4O22 | 12.791 | 6 | −633.61015 |  | 0.2128 |
| VASP | r2scan+rvv10 | 600 | Nb8Tl4O22 | 12.694 | 4 | −633.71934 | 0.067 | 0.0278 |
| VASP | r2scan+rvv10 | 600 | Nb8Tl4O22 | 12.694 | 18 | −633.72486 | 0.102 | 0.0281 |
| VASP | r2scan+rvv10 (spin) | 500 | Rb2Tl2Nb6O18 | 15.597 | 10 | −466.29208 |  | 1.2838 |
| VASP | r2scan+rvv10 | 600 | Rb2Tl2Nb6O18 | 14.365 | 5 | −467.03245 | 0.099 | 0.0232 |
| VASP | r2scan+rvv10 (spin) | 500 | Rb2Tl2Nb6O18 | 14.328 | 9 | −466.61228 |  | 0.0210 |
| VASP | r2scan+rvv10 | 600 | Rb2Tl2Nb6O18 | 14.333 | 4 | −466.64467 | −0.031 | 0.0154 |
| VASP | r2scan+rvv10 | 600 | Rb2Tl2Nb6O18 | 14.328 | 9 | −466.65653 | 0.065 | 0.0174 |
